# A search for spin spirals for S2: TiMn2Se4O2

Its self-consistent runs, the preliminary ones and those for corrections included. Energies and band edges depend on the cutoff and k-points, and different programs and functionals share no zero. A gap that is reported also takes in k-points off these meshes
| Program | Functional | Cutoff (eV) | Cell | Å³/atom | k-points | Energy (eV) | Band edges on its mesh (eV) | Pressure (GPa) | Largest force (eV/Å) |
| --- | --- | --- | --- | --- | --- | --- | --- | --- | --- |
| Our DFT code | r2scan+rvv10 (spin) | 500 | Mn4Ti2O4Se8 | 18.002 | 101 | −66722.08685 | 9.8399 10.4990 | −0.700 | 0.1323 |
| Our DFT code | r2scan+rvv10 (spin) | 500 | Mn4Ti2O4Se8 | 18.002 | 101 | −66722.02374 | 9.8385 10.4911 | −0.548 | 0.1287 |
| Our DFT code | r2scan+rvv10 (spin) | 500 | Mn4Ti2O4Se8 | 18.002 | 63 | −66722.01262 | 9.9572 10.5252 | −0.494 | 0.1000 |
| Our DFT code | r2scan+rvv10 (spin) | 500 | Mn8Ti4O8Se16 | 18.002 | 61 | −133444.05224 | 9.8745 10.5463 | −0.544 | 0.1204 |
| Our DFT code | r2scan+rvv10 (spin) | 500 | Mn4Ti2O4Se8 | 18.002 | 101 | −66722.00774 | 9.8812 10.4705 | −0.496 | 0.1292 |
| Our DFT code | r2scan+rvv10 (spin) | 500 | Mn8Ti4O8Se16 | 18.002 | 33 | −133444.13390 | 9.7728 10.5139 | −0.643 | 0.1343 |
| Our DFT code | r2scan+rvv10 (spin) | 500 | Mn8Ti4O8Se16 | 18.002 | 61 | −133444.04235 | 9.8908 10.5417 | −0.534 | 0.1661 |
| Our DFT code | r2scan+rvv10 (spin) | 500 | Mn8Ti4O8Se16 | 18.002 | 39 | −133444.12333 | 9.8349 10.5496 | −0.629 | 0.1140 |
| Our DFT code | r2scan+rvv10 (spin) | 500 | Mn8Ti4O8Se16 | 18.002 | 33 | −133443.98607 | 9.8387 10.5267 | −0.466 | 0.1335 |
| Our DFT code | r2scan+rvv10 (spin) | 500 | Mn8Ti4O8Se16 | 18.002 | 61 | −133443.92355 | 10.0165 10.4642 | −0.360 | 0.1293 |
| Our DFT code | r2scan+rvv10 (spin) | 500 | Mn4Ti2O4Se8 | 18.002 | 63 | −66721.84051 |  | −0.042 | 0.0381 |
| Our DFT code | r2scan+rvv10 (spin) | 500 | Mn8Ti4O8Se16 | 18.002 | 40 | −133443.68095 |  | −0.041 | 0.0382 |
| Our DFT code | r2scan+rvv10 (spin) | 500 | Mn8Ti4O8Se16 | 18.002 | 33 | −133443.68096 |  | −0.041 | 0.0381 |
| Our DFT code | r2scan+rvv10 (spin) | 500 | Mn8Ti4O8Se16 | 18.002 | 39 | −133443.68098 |  | −0.041 | 0.0382 |
| Our DFT code | r2scan+rvv10 (spin) | 500 | Mn8Ti4O8Se16 | 18.002 | 63 | −133444.05658 | 9.8242 10.5505 | −0.546 | 0.1165 |
| Our DFT code | r2scan+rvv10 (spin) | 500 | Mn4Ti2O4Se8 | 18.002 | 126 | −66722.08685 | 9.8386 10.5058 | −0.700 | 0.1323 |
